# A search for the voltage window for S1: Zr2Si3Se9O

Its self-consistent runs, the preliminary ones and those for corrections included. Energies and band edges depend on the cutoff and k-points, and different programs and functionals share no zero
| Program | Functional | Cutoff (eV) | Cell | Å³/atom | k-points | Energy (eV) | Pressure (GPa) | Largest force (eV/Å) |
| --- | --- | --- | --- | --- | --- | --- | --- | --- |
| VASP | r2scan+rvv10 (spin) | 500 | Si3O6 | 12.652 | 13 | −88.07432 |  | 0.0494 |
| VASP | r2scan+rvv10 | 600 | Si3O6 | 12.206 | 7 | −88.09408 | −0.076 | 0.0245 |
| VASP | r2scan+rvv10 | 600 | Si3O6 | 12.206 | 27 | −88.09413 | −0.070 | 0.0245 |
| VASP | r2scan+rvv10 (spin) | 500 | Si4Se8 | 28.550 | 8 | −154.07810 |  | 0.0555 |
| VASP | r2scan+rvv10 | 600 | Si4Se8 | 26.765 | 6 | −154.13678 | 0.025 | 0.0063 |
| VASP | r2scan+rvv10 | 600 | Si4Se8 | 26.777 | 6 | −154.13683 | −0.001 | 0.0020 |
| VASP | r2scan+rvv10 | 600 | Si4Se8 | 26.777 | 24 | −154.15526 | 0.006 | 0.0141 |
| VASP | r2scan+rvv10 (spin) | 500 | Zr1Se2 | 26.836 | 12 | −57.31565 |  | 0.0464 |
| VASP | r2scan+rvv10 | 600 | Zr1Se2 | 25.829 | 12 | −57.34751 | −0.023 | 0.0011 |
| VASP | r2scan+rvv10 | 600 | Zr1Se2 | 25.829 | 38 | −57.38262 | −0.198 | 0.0181 |
| VASP | r2scan+rvv10 (spin) | 500 | Si2Se4 | 31.674 | 8 | −76.92326 |  | 0.0597 |
| VASP | r2scan+rvv10 | 600 | Si2Se4 | 28.003 | 8 | −76.99636 | 0.027 | 0.0018 |
| VASP | r2scan+rvv10 | 600 | Si2Se4 | 28.027 | 8 | −76.99661 | 0.007 | 0.0023 |
| VASP | r2scan+rvv10 | 600 | Si2Se4 | 28.027 | 27 | −76.99295 | 0.039 | 0.0080 |
| VASP | r2scan+rvv10 (spin) | 500 | Na8Si4Se10 | 24.258 | 7 | −225.83601 |  | 0.0715 |
| VASP | r2scan+rvv10 | 600 | Na8Si4Se10 | 23.653 | 6 | −225.87604 | 0.039 | 0.0197 |
| VASP | r2scan+rvv10 | 600 | Na8Si4Se10 | 23.653 | 23 | −225.87086 | 0.089 | 0.0198 |
| VASP | r2scan+rvv10 (spin) | 500 | Na6Si6Se12 | 26.664 | 6 | −262.55484 |  | 0.0844 |
| VASP | r2scan+rvv10 | 600 | Na6Si6Se12 | 25.732 | 6 | −262.61290 | −0.000 | 0.0083 |
| VASP | r2scan+rvv10 | 600 | Na6Si6Se12 | 25.732 | 26 | −262.62331 | 0.030 | 0.0085 |
| VASP | r2scan+rvv10 (spin) | 500 | Na8Si8Se20 | 27.089 | 5 | −409.63652 |  | 0.0454 |
| VASP | r2scan+rvv10 | 600 | Na8Si8Se20 | 26.237 | 3 | −409.68835 | 0.025 | 0.0175 |
| VASP | r2scan+rvv10 | 600 | Na8Si8Se20 | 26.237 | 12 | −409.73000 | 0.043 | 0.0210 |
